# Self-consistent phonons for S5: KLuBr4

Its self-consistent runs, the preliminary ones and those for corrections included. Energies and band edges depend on the cutoff and k-points, and different programs and functionals share no zero. A gap that is reported also takes in k-points off these meshes
| Program | Functional | Cutoff (eV) | Cell | Å³/atom | k-points | Energy (eV) | Band edges on its mesh (eV) | Pressure (GPa) | Largest force (eV/Å) |
| --- | --- | --- | --- | --- | --- | --- | --- | --- | --- |
| Our DFT code | r2scan+rvv10 | 500 | K2Lu2Br8 | 33.169 | 19 | −54921.67135 | 2.4934 7.1477 | −0.204 | 0.0490 |
| Our DFT code | r2scan+rvv10 | 500 | K2Lu2Br8 | 32.984 | 19 | −54921.67305 | 2.5482 7.2056 | −0.001 | 0.0042 |
| Our DFT code | r2scan+rvv10 | 500 | K2Lu2Br8 | 32.984 | 58 | −54921.67323 | 2.5482 7.1797 | −0.001 | 0.0042 |
| Our DFT code | r2scan+rvv10 | 500 | K2Lu2Br8 | 32.984 | 10 | −54921.67259 | 2.5483 7.1972 | 0.000 | 0.0043 |
| Our DFT code | r2scan+rvv10 | 500 | K6Lu6Br24 | 33.799 | 4 | −164763.28566 | 2.4536 6.7680 | 0.166 | 1.4555 |
| Our DFT code | r2scan+rvv10 | 500 | K6Lu6Br24 | 33.799 | 4 | −164763.47075 | 2.5862 6.6726 | −0.227 | 1.7631 |
| Our DFT code | r2scan+rvv10 | 500 | K6Lu6Br24 | 33.799 | 4 | −164763.59830 | 2.6239 6.6701 | 0.241 | 1.2513 |
| Our DFT code | r2scan+rvv10 | 500 | K6Lu6Br24 | 33.799 | 4 | −164763.53898 | 2.6191 7.0149 | 0.008 | 1.2209 |
| Our DFT code | r2scan+rvv10 | 500 | K6Lu6Br24 | 33.799 | 4 | −164763.87419 | 2.4534 6.8679 | −0.080 | 1.1669 |
| Our DFT code | r2scan+rvv10 | 500 | K6Lu6Br24 | 33.799 | 4 | −164763.46457 | 2.5835 6.9001 | 0.048 | 1.2041 |
| Our DFT code | r2scan+rvv10 | 500 | K6Lu6Br24 | 33.799 | 4 | −164763.37239 | 2.4218 6.9716 | −0.125 | 1.7041 |
| Our DFT code | r2scan+rvv10 | 500 | K6Lu6Br24 | 33.799 | 4 | −164763.60846 | 2.4452 6.8210 | −0.152 | 1.0519 |
| Our DFT code | r2scan+rvv10 | 500 | K6Lu6Br24 | 33.799 | 4 | −164763.37543 | 2.3975 6.9508 | 0.060 | 1.2557 |
| Our DFT code | r2scan+rvv10 | 500 | K6Lu6Br24 | 33.799 | 4 | −164763.48611 | 2.4801 6.9002 | −0.121 | 1.6134 |
| Our DFT code | r2scan+rvv10 | 500 | K6Lu6Br24 | 33.799 | 4 | −164763.76341 | 2.6512 6.8289 | 0.028 | 1.4614 |
| Our DFT code | r2scan+rvv10 | 500 | K6Lu6Br24 | 33.799 | 4 | −164763.71081 | 2.5749 6.9256 | −0.413 | 1.4868 |
| Our DFT code | r2scan+rvv10 | 500 | K6Lu6Br24 | 33.799 | 4 | −164763.90341 | 2.5237 6.9368 | 0.013 | 1.4353 |
| Our DFT code | r2scan+rvv10 | 500 | K6Lu6Br24 | 33.799 | 4 | −164763.82294 | 2.4791 6.8410 | −0.104 | 1.0809 |
